# Excerpts of the DFT runs: BaMgZnCd2O5

Calculated with VASP (r²SCAN+rVV10).

The nominal charges in BaMgZnCd2O5 are Ba +2, Mg +2, Zn +2, Cd +2 and O -2.

VASP, the last line of OSZICAR for every state that had DFT:
polymorph F1, state F1-1, 20 atoms: 1 F= -.25633892E+03 E0= -.25633892E+03  d E =-.402100E-17
    E0 / atoms = -256.33892 / 20 = -12.81695 eV
polymorph F1, state F1-18, 40 atoms: 1 F= -.51262962E+03 E0= -.51262962E+03  d E =-.119980E-16
    E0 / atoms = -512.62962 / 40 = -12.81574 eV
polymorph F3, state S1, 60 atoms: 1 F= -.76885581E+03 E0= -.76885581E+03  d E =-.493684E-12
    E0 / atoms = -768.85581 / 60 = -12.81426 eV
polymorph F3, state F3-1, 60 atoms: 1 F= -.76885582E+03 E0= -.76885582E+03  d E =-.550275E-17
    E0 / atoms = -768.85582 / 60 = -12.81426 eV
polymorph S27, state S27, 40 atoms: 1 F= -.51253024E+03 E0= -.51253024E+03  d E =-.116197E-25
    E0 / atoms = -512.53024 / 40 = -12.81326 eV
polymorph F3, state F2-1, 40 atoms: 1 F= -.51242155E+03 E0= -.51242155E+03  d E =-.252444E-28
    E0 / atoms = -512.42155 / 40 = -12.81054 eV
polymorph F3, state F3-229, 60 atoms: 1 F= -.76853858E+03 E0= -.76853858E+03  d E =-.610199E-18
    E0 / atoms = -768.53858 / 60 = -12.80898 eV
polymorph S64, state S64, 60 atoms: 1 F= -.76852009E+03 E0= -.76852009E+03  d E =-.202411E-21
    E0 / atoms = -768.52009 / 60 = -12.80867 eV
polymorph S67, state S67, 60 atoms: 1 F= -.76851966E+03 E0= -.76851966E+03  d E =-.187135E-21
    E0 / atoms = -768.51966 / 60 = -12.80866 eV
polymorph S64, state S87, 60 atoms: 1 F= -.76845611E+03 E0= -.76845611E+03  d E =-.588671E-22
    E0 / atoms = -768.45611 / 60 = -12.80760 eV
polymorph F3, state F3-438, 60 atoms: 1 F= -.76832869E+03 E0= -.76832869E+03  d E =-.602927E-22
    E0 / atoms = -768.32869 / 60 = -12.80548 eV
polymorph F3, state F2-46, 40 atoms: 1 F= -.51220597E+03 E0= -.51220597E+03  d E =-.108364E-24
    E0 / atoms = -512.20597 / 40 = -12.80515 eV
polymorph F1, state F1-138, 40 atoms: 1 F= -.51214010E+03 E0= -.51214010E+03  d E =-.541365E-25
    E0 / atoms = -512.14010 / 40 = -12.80350 eV
polymorph F3, state F3-600, 60 atoms: 1 F= -.76813934E+03 E0= -.76813934E+03  d E =-.344314E-13
    E0 / atoms = -768.13934 / 60 = -12.80232 eV
polymorph F3, state F2-194, 40 atoms: 1 F= -.51200121E+03 E0= -.51200121E+03  d E =-.168361E-15
    E0 / atoms = -512.00121 / 40 = -12.80003 eV
polymorph F3, state F2-486, 40 atoms: 1 F= -.51183384E+03 E0= -.51183384E+03  d E =-.946949E-15
    E0 / atoms = -511.83384 / 40 = -12.79585 eV
polymorph F1, state F1-515, 40 atoms: 1 F= -.51169856E+03 E0= -.51169856E+03  d E =-.695411E-17
    E0 / atoms = -511.69856 / 40 = -12.79246 eV
polymorph S2419, state S2419, 20 atoms: 1 F= -.25575157E+03 E0= -.25575157E+03  d E =-.213054E-16
    E0 / atoms = -255.75157 / 20 = -12.78758 eV
polymorph F1, state F1-SQS, 40 atoms: 1 F= -.51146843E+03 E0= -.51146843E+03  d E =-.262769E-21
    E0 / atoms = -511.46843 / 40 = -12.78671 eV
polymorph S1903, state S1903, 20 atoms: 1 F= -.25571232E+03 E0= -.25571232E+03  d E =-.155719E-20
    E0 / atoms = -255.71232 / 20 = -12.78562 eV
The same for the competing phases that are in no reaction up to 1200 K:
O2 (a lone molecule), 2 atoms: 1 F= -.11518314E+02 E0= -.11518314E+02  d E =-.718967E-29  mag=     2.0000
    E0 / atoms = -11.51831 / 2 = -5.75916 eV
Cd (a lone atom), 1 atom: 1 F= -.18427682E+02 E0= -.18427682E+02  d E =-.301258E-12
    E0 / atoms = -18.42768 / 1 = -18.42768 eV

VASP's OSZICAR for state F1-1:
       N       E                     dE             d eps       ncg     rms          rms(c)
DAV:   1    -0.256389295871E+03   -0.25639E+03   -0.50383E+00  7704   0.256E+01    0.293E+00
DAV:   2    -0.256341500093E+03    0.47796E-01   -0.46959E-01  7704   0.171E+01    0.121E+00
DAV:   3    -0.256339333327E+03    0.21668E-02   -0.45184E-02  8688   0.181E+00    0.499E-01
DAV:   4    -0.256338850485E+03    0.48284E-03   -0.79236E-03  9184   0.785E-01    0.116E-01
DAV:   5    -0.256338941972E+03   -0.91487E-04   -0.18081E-03  8616   0.578E-01    0.608E-02
DAV:   6    -0.256338938116E+03    0.38559E-05   -0.26659E-04  8728   0.124E-01    0.264E-02
DAV:   7    -0.256338923585E+03    0.14531E-04   -0.15983E-05  5144   0.833E-02    0.108E-02
DAV:   8    -0.256338919511E+03    0.40745E-05   -0.33179E-05  6224   0.562E-02
   1 F= -.25633892E+03 E0= -.25633892E+03  d E =-.402100E-17

VASP's OUTCAR for state F1-1, positions and forces, with the atoms in the order O O O O O O O O O O Mg Mg Zn Zn Cd Cd Cd Cd Ba Ba:
 POSITION                                       TOTAL-FORCE (eV/Angst)
 -----------------------------------------------------------------------------------
      1.73490     -7.76576      1.09044        -0.000000     -0.007238     -0.001057
      3.46979     -6.27607      3.33292         0.000000      0.004395     -0.000875
      1.73490    -11.05556      1.08996         0.000000     -0.004395     -0.000875
      3.46979     -9.56587      3.33341        -0.000000      0.007238     -0.001057
      1.73490    -15.43212      1.04658        -0.000000     -0.001818      0.002639
      1.73490    -13.33497      3.32177        -0.000000      0.004992     -0.000839
      1.73490     -1.07347      1.03750        -0.000000      0.005408      0.015227
      3.46979    -16.25816      3.28046         0.000000     -0.005408      0.015227
      3.46979     -3.99665      1.07881         0.000000     -0.004992     -0.000839
      3.46979     -1.89950      3.28954        -0.000000      0.001818      0.002639
      1.73490    -15.32186      3.36316         0.000000     -0.001298     -0.004538
      3.46979     -2.00977      1.12020        -0.000000      0.001298     -0.004538
      3.46979    -16.44443      1.12975        -0.000000      0.003744     -0.007529
      1.73490     -0.88720      3.37271         0.000000     -0.003744     -0.007529
      3.46979     -6.20537      1.09119        -0.000000     -0.004432     -0.001041
      1.73490     -7.83562      3.33345         0.000000      0.003323     -0.000619
      3.46979     -9.49600      1.09049         0.000000     -0.003323     -0.000619
      1.73490    -11.12625      3.33415         0.000000      0.004432     -0.001041
      3.46979    -13.23454      1.09834        -0.000000     -0.002329     -0.001369
      1.73490     -4.09709      3.34130         0.000000      0.002329     -0.001369
 -----------------------------------------------------------------------------------
    total drift:                                0.000000      0.000003     -0.007877
